# Phonons of KHgCl3 in DFT: Cs3K4Hg9Au2Cl27

Calculated with VASP (r²SCAN+rVV10) and phonopy.

## The displacements

| Run | Atom | Displacement (Å) | Energy above the undisplaced cell (meV) | Restoring force over displacement (eV/Å²) | Electronic steps |
| --- | --- | --- | --- | --- | --- |
| 1 | Cl 1 | 0.0143 0.0140 0.0000 | 0.42 | 2.355 | 10 |
| 2 | Cl 1 | 0.0000 0.0000 0.0200 | 1.56 | 5.651 | 10 |
| 3 | Cl 17 | 0.0143 0.0140 0.0000 | 0.73 | 3.389 | 10 |
| 4 | Cl 17 | 0.0000 0.0000 0.0200 | 0.73 | 2.172 | 10 |
| 5 | Cl 33 | 0.0143 0.0140 0.0000 | 0.18 | 1.903 | 10 |
| 6 | Cl 33 | 0.0000 0.0000 0.0200 | 0.85 | 6.966 | 10 |
| 7 | K 49 | 0.0143 0.0140 0.0000 | 0.10 | 1.458 | 10 |
| 8 | K 49 | 0.0000 0.0000 0.0200 | 0.36 | 2.015 | 10 |
| 9 | Hg 65 | 0.0143 0.0140 0.0000 | 0.51 | 3.536 | 10 |
| 10 | Hg 65 | 0.0000 0.0000 0.0200 | 2.44 | 10.584 | 10 |
| 11 | Cl 1 | −0.0143 −0.0140 0.0000 | 0.54 | 2.432 | 10 |
| 12 | Cl 1 | 0.0000 0.0000 −0.0200 | 0.74 | 5.879 | 10 |
| 13 | Cl 17 | −0.0143 −0.0140 0.0000 | 0.65 | 3.493 | 10 |
| 14 | Cl 17 | 0.0000 0.0000 −0.0200 | 0.14 | 2.110 | 10 |
| 15 | Cl 33 | −0.0143 −0.0140 0.0000 | 0.58 | 1.930 | 10 |
| 16 | Cl 33 | 0.0000 0.0000 −0.0200 | 1.85 | 6.531 | 10 |
| 17 | K 49 | −0.0143 −0.0140 0.0000 | 0.48 | 1.431 | 10 |
| 18 | K 49 | 0.0000 0.0000 −0.0200 | 0.45 | 1.987 | 10 |
| 19 | Hg 65 | −0.0143 −0.0140 0.0000 | 0.88 | 3.521 | 10 |
| 20 | Hg 65 | 0.0000 0.0000 −0.0200 | 1.83 | 10.896 | 10 |

## The run that the report quotes

```
DAV:   4    -0.130047884039E+04   -0.59243E-02   -0.10409E-02  1496   0.317E-01    0.140E+00
DAV:   5    -0.130048046581E+04   -0.16254E-02   -0.72209E-03  1336   0.297E-01    0.413E-01
DAV:   6    -0.130048054126E+04   -0.75458E-04   -0.86027E-04  1744   0.932E-02    0.283E-01
DAV:   7    -0.130048058241E+04   -0.41145E-04   -0.26658E-04  1336   0.428E-02    0.166E-01
DAV:   8    -0.130048057521E+04    0.72012E-05   -0.96816E-05  1384   0.376E-02    0.727E-02
DAV:   9    -0.130048057837E+04   -0.31601E-05   -0.20170E-05   984   0.915E-03    0.419E-02
DAV:  10    -0.130048057844E+04   -0.71246E-07   -0.14232E-06   640   0.559E-03
   1 F= -.13004806E+04 E0= -.13004806E+04  d E =-.218263E-63
```

```
  FREE ENERGIE OF THE ION-ELECTRON SYSTEM (eV)
  ---------------------------------------------------
  free  energy   TOTEN  =     -1300.48057844 eV

  energy  without entropy=    -1300.48057844  energy(sigma->0) =    -1300.48057844
 POSITION                                       TOTAL-FORCE (eV/Angst)
 -----------------------------------------------------------------------------------
      4.69865      7.47216      1.48089         0.045397     -0.000000     -0.106365
     -4.05268     11.74196      1.48089         0.002618     -0.000855     -0.021324
     -4.05268      7.47216      1.48089         0.003567      0.000000     -0.020920
      4.69865     11.74196      1.48089         0.002618      0.000855     -0.021324
      4.05268      5.33725     12.49158        -0.003504     -0.001252      0.012468
     -4.69865      9.60706     12.49158        -0.003534      0.000077      0.019876
     -4.69865      5.33725     12.49158        -0.003534     -0.000077      0.019876
      4.05268      9.60706     12.49158        -0.003504      0.001252      0.012468
      0.32299      7.47216      5.50535         0.003632      0.000000      0.021693
      0.32299      3.20235      5.50535         0.003986     -0.000204      0.022227
      0.32299     16.01176      5.50535         0.004072     -0.000000      0.022453
      0.32299     11.74196      5.50535         0.003986      0.000204      0.022227
     -0.32299     13.87686      8.46712        -0.004458      0.001172     -0.018131
     -0.32299      9.60706      8.46712        -0.003407      0.000002     -0.020537
     -0.32299      5.33725      8.46712        -0.003407     -0.000002     -0.020537
     -0.32299      1.06745      8.46712        -0.004458     -0.001172     -0.018131
     -1.34039     13.87686      0.22598        -0.011589      0.005258     -0.020054
     -1.34039      9.60706      0.22598        -0.003637     -0.000478     -0.015252
     -1.34039      5.33725      0.22598        -0.003637      0.000478     -0.015252
      7.41094      9.60706      0.22598        -0.011589     -0.005258     -0.020054
      1.34039      7.47216     13.74649         0.002628      0.000000      0.012814
      1.34039      3.20235     13.74649         0.004767      0.001136      0.013957
     -7.41094      7.47216     13.74649         0.003470      0.000000      0.012792
      1.34039     11.74196     13.74649         0.004767     -0.001136      0.013957
      3.03528      5.33725      6.76026        -0.003363      0.000048      0.015789
     -5.71605      9.60706      6.76026        -0.003636     -0.000076      0.015300
      3.03528     13.87686      6.76026        -0.003636      0.000076      0.015300
      3.03528      9.60706      6.76026        -0.003363     -0.000048      0.015789
      5.71605      7.47216      7.21221         0.003067     -0.000000     -0.011472
     -3.03528     11.74196      7.21221         0.003168      0.000314     -0.013790
     -3.03528      7.47216      7.21221         0.003196      0.000000     -0.014375
     -3.03528      3.20235      7.21221         0.003168     -0.000314     -0.013790
     -2.46073     13.87686      4.03774         0.014562     -0.000477      0.029115
     -2.46073      9.60706      4.03774         0.013753     -0.000091      0.026989
     -2.46073      5.33725      4.03774         0.013753      0.000091      0.026989
      6.29060      9.60706      4.03774         0.014562      0.000477      0.029115
      2.46073      7.47216      9.93473        -0.012085     -0.000000     -0.025128
      2.46073      3.20235      9.93473        -0.013717     -0.000043     -0.026206
     -6.29060      7.47216      9.93473        -0.014892      0.000000     -0.025902
      2.46073     11.74196      9.93473        -0.013717      0.000043     -0.026206
      1.91493      5.33725      2.94850         0.011452     -0.001407     -0.024256
     -6.83640      9.60706      2.94850         0.014197     -0.000068     -0.026142
      1.91493     13.87686      2.94850         0.014197      0.000068     -0.026142
      1.91493      9.60706      2.94850         0.011452      0.001407     -0.024256
      6.83640      7.47216     11.02397         0.031024     -0.000000     -0.092774
     -1.91493     11.74196     11.02397        -0.013720      0.001229      0.024051
     -1.91493      7.47216     11.02397        -0.013743      0.000000      0.025658
     -1.91493      3.20235     11.02397        -0.013720     -0.001229      0.024051
      0.54092      5.33725     11.53960         0.012474      0.000221      0.002749
      0.54092      1.06745     11.53960         0.016646      0.003644      0.004686
      0.54092     13.87686     11.53960         0.016646     -0.003644      0.004686
      0.54092      9.60706     11.53960         0.012474     -0.000221      0.002749
     -0.54092     16.01176      2.43287        -0.018652      0.000000     -0.006984
     -0.54092     11.74196      2.43287        -0.013020      0.000726     -0.002955
     -0.54092      7.47216      2.43287        -0.012548      0.000000     -0.002390
     -0.54092      3.20235      2.43287        -0.013020     -0.000726     -0.002955
      4.91658      5.33725      9.41911         0.010451     -0.003887     -0.005554
     -3.83474      9.60706      9.41911         0.013501      0.000024     -0.001936
     -3.83474      5.33725      9.41911         0.013501     -0.000024     -0.001936
      4.91658      9.60706      9.41911         0.010451      0.003887     -0.005554
      3.83474      7.47216      4.55336        -0.012556      0.000000     -0.002591
     -4.91658     11.74196      4.55336        -0.013158      0.000580      0.000997
     -4.91658      7.47216      4.55336        -0.013273     -0.000000      0.001627
      3.83474     11.74196      4.55336        -0.013158     -0.000580      0.000997
      5.93739      7.47216     13.27813        -0.064788      0.000000      0.201403
     -2.81394     11.74196     13.29813         0.017748      0.002017     -0.011601
     -2.81394      7.47216     13.29813         0.014966      0.000000     -0.015649
     -2.81394      3.20235     13.29813         0.017748     -0.002017     -0.011601
      2.81394      5.33725      0.67434        -0.009810      0.007603      0.023812
     -5.93739      9.60706      0.67434        -0.014655      0.000640      0.017566
      2.81394     13.87686      0.67434        -0.014655     -0.000640      0.017566
      2.81394      9.60706      0.67434        -0.009810     -0.007603      0.023812
      1.56173      7.47216      7.66057         0.013777     -0.000000      0.014443
      1.56173      3.20235      7.66057         0.014736      0.000926      0.015236
     -7.18960      7.47216      7.66057         0.015517      0.000000      0.014433
      1.56173     11.74196      7.66057         0.014736     -0.000926      0.015236
     -1.56173     13.87686      6.31189        -0.015377     -0.000877     -0.020815
     -1.56173      9.60706      6.31189        -0.014360     -0.000310     -0.017647
     -1.56173      5.33725      6.31189        -0.014360      0.000310     -0.017647
      7.18960      9.60706      6.31189        -0.015377      0.000877     -0.020815
 -----------------------------------------------------------------------------------
    total drift:                                0.000010      0.000069      0.000905
```

## Frequencies at the wave vectors that the supercell holds, in THz

(−0.250, 0.500, 0.000): 0.74 0.74 1.01 1.01 1.17 1.17 1.27 1.27 1.46 1.46 1.79 1.79 2.03 2.03 2.12 2.12 2.44 2.44 2.63 2.63 2.69 2.69 2.93 2.93 2.96 2.96 3.17 3.17 3.25 3.25 3.45 3.45 3.50 3.50 3.60 3.60 3.71 3.71 3.90 3.90 3.95 3.95 4.03 4.03 4.53 4.53 4.88 4.88 5.45 5.45 5.77 5.77 7.17 7.17 7.41 7.41 8.02 8.02 8.34 8.34

(0.500, 0.000, 0.000): 0.92 0.92 1.02 1.02 1.36 1.36 1.43 1.43 1.78 1.78 1.83 1.83 2.10 2.10 2.13 2.13 2.52 2.52 2.54 2.54 2.62 2.62 2.71 2.71 3.16 3.16 3.32 3.32 3.33 3.33 3.47 3.47 3.52 3.52 3.56 3.56 3.82 3.82 3.83 3.83 4.04 4.04 4.06 4.06 4.61 4.61 4.69 4.69 5.64 5.64 5.65 5.65 7.30 7.30 7.33 7.33 8.10 8.10 8.12 8.12

Further known sources of error: the phonons' missing dipole–dipole term.
